# A search for the first reaction for S1: Ba5Eu2Se4O16

Its self-consistent runs, the preliminary ones and those for corrections included. Energies and band edges depend on the program, functional, cutoff and k-points. VASP's pressures are less well converged than its energies
| Program | Functional | Cutoff (eV) | Cell | Å³/atom | k-points | Energy (eV) | Pressure (GPa) | Largest force (eV/Å) |
| --- | --- | --- | --- | --- | --- | --- | --- | --- |
| VASP | r2scan+rvv10 (spin) | 500 | Ba2Eu4O8 | 16.607 | 11 | −300.25066 |  | 0.0608 |
| VASP | r2scan+rvv10 (spin) | 600 | Ba2Eu4O8 | 16.447 | 14 | −300.28848 | 0.026 | 0.0097 |
| VASP | r2scan+rvv10 (spin) | 500 | Ba2Eu4O8 | 16.447 | 23 | −300.20024 |  | 0.0220 |
| VASP | r2scan+rvv10 (spin) | 500 | Ba2Eu4O8 | 16.447 | 23 | −300.26245 |  | 0.0111 |
| VASP | r2scan+rvv10 (spin) | 500 | Ba2Eu4O8 | 16.447 | 23 | −300.26188 |  | 0.0174 |
| VASP | r2scan+rvv10 (spin) | 500 | Ba4Eu8O16 | 16.447 | 21 | −600.43251 |  | 0.0296 |
| VASP | r2scan+rvv10 (spin) | 500 | Ba2Eu4O8 | 16.447 | 28 | −300.26247 |  | 0.0108 |
| VASP | r2scan+rvv10 (spin) | 600 | Ba2Eu4O8 | 16.447 | 50 | −300.28732 | 0.038 | 0.0187 |
| VASP | r2scan+rvv10 (spin) | 500 | Ba2Se2O6 | 17.486 | 12 | −138.80840 |  | 0.0664 |
| VASP | r2scan+rvv10 | 600 | Ba2Se2O6 | 17.115 | 11 | −138.82769 | 0.032 | 0.0085 |
| VASP | r2scan+rvv10 | 600 | Ba2Se2O6 | 17.115 | 42 | −138.82789 | 0.005 | 0.0079 |
| VASP | r2scan+rvv10 (spin) | 500 | Mg4O8 | 9.434 | 8 | −85.56784 |  | 0.1088 |
| VASP | r2scan+rvv10 | 600 | Mg4O8 | 9.289 | 6 | −85.58660 | 0.085 | 0.0065 |
| VASP | r2scan+rvv10 | 600 | Mg4O8 | 9.289 | 22 | −85.58614 | 0.089 | 0.0067 |
| VASP | r2scan+rvv10 (spin) | 500 | Mg1O1 | 9.263 | 16 | −15.89598 |  | 0.0000 |
| VASP | r2scan+rvv10 | 600 | Mg1O1 | 9.173 | 16 | −15.89379 | 0.041 | 0.0000 |
| VASP | r2scan+rvv10 | 600 | Mg1O1 | 9.173 | 47 | −15.89402 | 0.042 | 0.0000 |
| VASP | r2scan+rvv10 (spin) | 500 | Mg12O12 | 9.341 | 7 | −189.66485 |  | 0.0317 |
| VASP | r2scan+rvv10 | 600 | Mg12O12 | 9.227 | 6 | −189.64492 | 0.024 | 0.0032 |
| VASP | r2scan+rvv10 | 600 | Mg12O12 | 9.227 | 14 | −189.64770 | 0.016 | 0.0028 |
| VASP | r2scan+rvv10 (spin) | 500 | Mg8O8 | 9.372 | 8 | −126.07959 |  | 0.0653 |
| VASP | r2scan+rvv10 | 600 | Mg8O8 | 9.251 | 8 | −126.07333 | 0.035 | 0.0068 |
| VASP | r2scan+rvv10 | 600 | Mg8O8 | 9.251 | 21 | −126.07379 | 0.041 | 0.0067 |
| VASP | r2scan+rvv10 (spin) | 500 | Eu16O24 | 16.040 | 3 | −890.37423 |  | 0.0355 |
| VASP | r2scan+rvv10 (spin) | 600 | Eu16O24 | 15.909 | 4 | −890.46411 | 0.055 | 0.0063 |
| VASP | r2scan+rvv10 (spin) | 500 | Eu16O24 | 15.909 | 4 | −890.25140 |  | 0.0352 |
| VASP | r2scan+rvv10 (spin) | 500 | Eu16O24 | 15.909 | 4 | −890.38738 |  | 0.0070 |
| VASP | r2scan+rvv10 (spin) | 500 | Eu16O24 | 15.909 | 8 | −890.13632 |  | 0.0267 |
| VASP | r2scan+rvv10 (spin) | 600 | Eu16O24 | 15.909 | 11 | −890.46225 | 0.140 | 0.0058 |
| VASP | r2scan+rvv10 (spin) | 500 | Ba1Mg2O3 | 13.161 | 17 | −70.28287 |  | 0.0891 |
| VASP | r2scan+rvv10 | 600 | Ba1Mg2O3 | 13.068 | 15 | −70.28523 | −0.018 | 0.0043 |
| VASP | r2scan+rvv10 | 600 | Ba1Mg2O3 | 13.068 | 48 | −70.28570 | −0.022 | 0.0043 |
